# Thermoelectric transport: K4TlSb6AuO18, polymorph S28

The nominal charges in K4TlSb6AuO18 are K +1, Tl +1, Sb +5, Au +1 and O -2.

Seebeck coefficient from the bands alone at 300 K, by net doping, for S28 with a gap of 4.16 eV, in μV/K (VASP, r²SCAN without spin–orbit coupling; BoltzTraP2; ± is the largest change with a tenth of the k-points left out)
| State | Carriers | 10¹⁸ per cm³ | 10¹⁹ | 10²⁰ | 10¹⁹, with the rate following the density of states |
| --- | --- | --- | --- | --- | --- |
| S28 | holes (too heavy for band transport) | +611 | +412 ± 1 | +214 | +392 |
| S28 | electrons | −498 | −300 ± 1 | −109 | −290 |

No power factor or zT
Neither is given for holes and electrons, since their scattering wasn't calculated.
